# A search for the full decomposition for S492: V2CrGeF20

Its self-consistent runs, the preliminary ones and those for corrections included. Energies and band edges depend on the cutoff and k-points, and different programs and functionals share no zero
| Program | Functional | Cutoff (eV) | Cell | Å³/atom | k-points | Energy (eV) | Pressure (GPa) | Largest force (eV/Å) |
| --- | --- | --- | --- | --- | --- | --- | --- | --- |
| VASP | r2scan+rvv10 (spin) | 500 | Cr1F6 | 12.479 | 14 | −48.51208 |  | 0.2954 |
| VASP | r2scan+rvv10 | 600 | Cr1F6 | 11.982 | 10 | −48.53382 | 0.057 | 0.0140 |
| VASP | r2scan+rvv10 | 600 | Cr1F6 | 11.982 | 43 | −48.53563 | 0.140 | 0.0165 |
| VASP | r2scan+rvv10 (spin) | 500 | Ge2F8 | 12.204 | 14 | −74.95175 |  | 0.1596 |
| VASP | r2scan+rvv10 | 600 | Ge2F8 | 11.537 | 12 | −74.97482 | −0.029 | 0.0023 |
| VASP | r2scan+rvv10 | 600 | Ge2F8 | 11.537 | 42 | −74.97570 | −0.056 | 0.0019 |
| VASP | r2scan+rvv10 (spin) | 500 | V8F40 | 13.393 | 5 | −380.37592 |  | 0.5050 |
| VASP | r2scan+rvv10 | 600 | V8F40 | 12.885 | 4 | −380.45089 | 0.054 | 0.0057 |
| VASP | r2scan+rvv10 | 600 | V8F40 | 12.885 | 15 | −380.45302 | 0.030 | 0.0037 |
| VASP | r2scan+rvv10 (spin) | 500 | Ge1F4 | 15.865 | 8 | −37.29475 |  | 0.1978 |
| VASP | r2scan+rvv10 | 600 | Ge1F4 | 14.601 | 7 | −37.30975 | −0.040 | 0.0003 |
| VASP | r2scan+rvv10 | 600 | Ge1F4 | 14.601 | 20 | −37.30937 | −0.009 | 0.0012 |
| VASP | r2scan+rvv10 (spin) | 500 | V10Ge6 | 13.615 | 8 | −245.57334 |  | 0.0410 |
| VASP | r2scan+rvv10 | 600 | V10Ge6 | 13.509 | 9 | −245.74465 | 0.063 | 0.0125 |
| VASP | r2scan+rvv10 (spin) | 500 | V10Ge6 | 13.509 | 26 | −245.61439 |  | 0.0410 |
| VASP | r2scan+rvv10 | 500 | V10Ge6 | 13.509 | 26 | −245.61438 |  | 0.0405 |
| VASP | r2scan+rvv10 (spin) | 500 | V10Ge6 | 13.509 | 26 | −245.61436 |  | 0.0401 |
| VASP | r2scan+rvv10 (spin) | 500 | V10Ge6 | 13.509 | 26 | −245.61438 |  | 0.0400 |
| VASP | r2scan+rvv10 (spin) | 500 | V10Ge6 | 13.509 | 26 | −245.71053 |  | 0.1124 |
| VASP | r2scan+rvv10 (spin) | 500 | V10Ge6 | 13.509 | 26 | −245.61436 |  | 0.0391 |
| VASP | r2scan+rvv10 (spin) | 600 | V10Ge6 | 13.722 | 9 | −245.90672 | −0.091 | 0.0052 |
| VASP | r2scan+rvv10 (spin) | 600 | V10Ge6 | 13.722 | 17 | −245.91325 | −0.144 | 0.0146 |
| VASP | r2scan+rvv10 (spin) | 600 | V10Ge6 | 13.722 | 36 | −245.91119 | −0.110 | 0.0206 |
| VASP | r2scan+rvv10 (spin) | 500 | V6Ge2 | 13.314 | 8 | −124.86533 |  | 0.0000 |
| VASP | r2scan+rvv10 (spin) | 600 | V6Ge2 | 13.184 | 10 | −124.96638 | −0.181 | 0.0000 |
| VASP | r2scan+rvv10 | 500 | V6Ge2 | 13.184 | 19 | −124.87274 |  | 0.0000 |
| VASP | r2scan+rvv10 (spin) | 500 | V6Ge2 | 13.184 | 19 | −124.88613 |  | 0.0000 |
| VASP | r2scan+rvv10 (spin) | 500 | V6Ge2 | 13.184 | 35 | −124.87271 |  | 0.0000 |
| VASP | r2scan+rvv10 (spin) | 500 | V6Ge2 | 13.184 | 39 | −124.87273 |  | 0.0000 |
| VASP | r2scan+rvv10 (spin) | 500 | V12Ge4 | 13.184 | 24 | −249.74161 |  | 0.0004 |
| VASP | r2scan+rvv10 (spin) | 600 | V6Ge2 | 13.184 | 28 | −124.96913 | −0.069 | 0.0000 |
| VASP | r2scan+rvv10 (spin) | 500 | Cr1Ge2V5 | 13.045 | 12 | −125.16299 |  | 0.1643 |
| VASP | r2scan+rvv10 (spin) | 600 | Cr1Ge2V5 | 12.942 | 18 | −125.26170 | 0.109 | 0.0165 |
| VASP | r2scan+rvv10 | 500 | Cr1Ge2V5 | 12.942 | 36 | −125.16526 |  | 0.0448 |
| VASP | r2scan+rvv10 (spin) | 500 | Cr1Ge2V5 | 12.942 | 36 | −125.17973 |  | 0.0105 |
| VASP | r2scan+rvv10 (spin) | 500 | Cr1Ge2V5 | 12.942 | 54 | −125.18031 |  | 0.0189 |
| VASP | r2scan+rvv10 (spin) | 500 | Cr1Ge2V5 | 12.942 | 36 | −125.18032 |  | 0.0229 |
| VASP | r2scan+rvv10 (spin) | 500 | Cr2Ge4V10 | 12.942 | 39 | −250.32590 |  | 0.0473 |
| VASP | r2scan+rvv10 (spin) | 500 | Cr1Ge2V5 | 12.942 | 36 | −125.18034 |  | 0.0214 |
| VASP | r2scan+rvv10 (spin) | 500 | Cr1Ge2V5 | 12.942 | 36 | −125.18033 |  | 0.0225 |
| VASP | r2scan+rvv10 (spin) | 500 | Cr1Ge2V5 | 14.769 | 30 | −124.27080 |  | 0.2070 |
| VASP | r2scan+rvv10 (spin) | 500 | Cr1Ge2V5 | 14.769 | 30 | −124.27082 |  | 0.2083 |
| VASP | r2scan+rvv10 (spin) | 500 | Cr1Ge2V5 | 14.769 | 45 | −124.27080 |  | 0.2077 |
| VASP | r2scan+rvv10 (spin) | 500 | Cr1Ge2V5 | 14.769 | 30 | −124.27079 |  | 0.2064 |
| VASP | r2scan+rvv10 (spin) | 600 | Cr1Ge2V5 | 12.965 | 12 | −125.28070 | 0.016 | 0.0261 |
| VASP | r2scan+rvv10 (spin) | 600 | Cr1Ge2V5 | 12.942 | 58 | −125.27048 | 0.233 | 0.0233 |
| VASP | r2scan+rvv10 (spin) | 600 | Cr1Ge2V5 | 12.965 | 58 | −125.27013 | −0.202 | 0.0649 |
| VASP | r2scan+rvv10 (spin) | 500 | Cr2Ge2V4 | 12.809 | 12 | −125.39400 |  | 0.2121 |
| VASP | r2scan+rvv10 (spin) | 600 | Cr2Ge2V4 | 12.591 | 18 | −125.49986 | 0.121 | 0.0058 |
| VASP | r2scan+rvv10 (spin) | 600 | Cr2Ge2V4 | 12.591 | 18 | −125.49993 | 0.112 | 0.0062 |
| VASP | r2scan+rvv10 (spin) | 500 | Cr2Ge2V4 | 12.591 | 36 | −125.40133 |  | 0.0385 |
| VASP | r2scan+rvv10 | 500 | Cr2Ge2V4 | 12.591 | 36 | −125.40132 |  | 0.0353 |
| VASP | r2scan+rvv10 (spin) | 500 | Cr2Ge2V4 | 12.591 | 36 | −125.40131 |  | 0.0402 |
| VASP | r2scan+rvv10 (spin) | 500 | Cr2Ge2V4 | 12.591 | 36 | −125.44859 |  | 0.1620 |
| VASP | r2scan+rvv10 (spin) | 500 | Cr4Ge4V8 | 12.591 | 35 | −250.78505 |  | 0.0385 |
| VASP | r2scan+rvv10 | 500 | Cr2Ge2V4 | 12.591 | 39 | −125.39493 |  | 0.0375 |
| VASP | r2scan+rvv10 (spin) | 500 | Cr2Ge2V4 | 12.591 | 78 | −125.44856 |  | 0.1632 |
| VASP | r2scan+rvv10 (spin) | 500 | Cr2Ge2V4 | 14.369 | 30 | −124.36082 |  | 0.0560 |
| VASP | r2scan+rvv10 (spin) | 500 | Cr2Ge2V4 | 14.369 | 30 | −124.36084 |  | 0.0597 |
| VASP | r2scan+rvv10 (spin) | 500 | Cr2Ge2V4 | 14.369 | 30 | −124.77211 |  | 0.3986 |
| VASP | r2scan+rvv10 (spin) | 600 | Cr2Ge2V4 | 12.815 | 18 | −125.56334 | −0.153 | 0.0042 |
| VASP | r2scan+rvv10 (spin) | 600 | Cr2Ge2V4 | 12.806 | 18 | −125.56417 | −0.074 | 0.0133 |
| VASP | r2scan+rvv10 (spin) | 600 | Cr2Ge2V4 | 12.815 | 58 | −125.55813 | −0.297 | 0.0115 |
| VASP | r2scan+rvv10 (spin) | 600 | Cr2Ge2V4 | 12.806 | 58 | −125.55840 | −0.130 | 0.0260 |
